# A molecule's splitting by DFT for S1: BaTi4Ge8

Its self-consistent runs, the preliminary ones and those for corrections included. Energies and band edges depend on the cutoff and k-points, and different programs and functionals share no zero. A gap that is reported also takes in k-points off these meshes
| Program | Functional | Cutoff (eV) | Cell | Å³/atom | k-points | Energy (eV) | Band edges on its mesh (eV) | Pressure (GPa) | Largest force (eV/Å) |
| --- | --- | --- | --- | --- | --- | --- | --- | --- | --- |
| Our DFT code | r2scan | 500 | Ba2Ti8Ge16 | 18.459 | 12 | −100822.42898 |  | 1.024 | 0.1283 |
| Our DFT code | r2scan | 500 | Ba2Ti8Ge16 | 18.675 | 27 | −100822.43481 |  | 0.004 | 0.0054 |
| Our DFT code | r2scan | 500 | Ba2Ti8Ge16 | 18.675 | 64 | −100822.44034 |  | 0.007 | 0.0270 |
| Our DFT code | r2scan | 500 | Ba2Ge16Ti8 | 33.489 | 18 | −100820.53499 |  | −0.008 | 0.1002 |
| Our DFT code | r2scan | 500 | Ba2Ge16Ti8 | 33.489 | 18 | −100820.53420 |  | −0.037 | 0.0877 |
| Our DFT code | r2scan | 500 | Ba2Ge16Ti8 | 33.489 | 18 | −100820.53450 |  | −0.031 | 0.1001 |
| Our DFT code | r2scan | 500 | O1H2 | 650.000 | 1 | −600.36901 | −7.5530 −0.3188 | −0.000 | 0.0027 |
| Our DFT code | r2scan | 500 | Ba4Ge32Ti16O1H2 | 31.662 | 10 | −202241.90791 |  | 0.005 | 0.3030 |
| Our DFT code | r2scan | 500 | Ba4Ge32Ti16 | 33.489 | 7 | −201641.09129 |  | −0.035 | 0.1094 |
| Our DFT code | r2scan | 500 | Ba4Ge32Ti16O1H2 | 31.662 | 10 | −202241.87574 |  | 0.016 | 0.2696 |
| Our DFT code | r2scan | 500 | Ba4Ge32Ti16 | 33.489 | 7 | −201641.08880 |  | −0.040 | 0.0970 |
| Our DFT code | r2scan | 500 | Ba4Ge32Ti16O1H2 | 31.662 | 10 | −202241.91761 |  | −0.007 | 0.1233 |
| Our DFT code | r2scan | 500 | Ba4Ge32Ti16O1H2 | 31.662 | 10 | −202241.96094 |  | −0.024 | 0.4240 |
| Our DFT code | r2scan | 500 | Ba4Ge32Ti16O1H2 | 31.662 | 10 | −202241.89768 |  | 0.029 | 0.2695 |
| Our DFT code | r2scan | 500 | Ba4Ge32Ti16O1H2 | 31.662 | 10 | −202241.89824 |  | 0.023 | 0.2485 |
| Our DFT code | r2scan | 500 | Ba4Ge32Ti16O1H2 | 31.662 | 10 | −202241.93560 |  | 0.004 | 0.4017 |
| Our DFT code | r2scan | 500 | Ba4Ge32Ti16O1H2 | 31.662 | 10 | −202241.53077 |  | −0.048 | 0.2267 |
| Our DFT code | r2scan | 500 | Ba4Ge32Ti16O1H2 | 31.662 | 10 | −202241.57062 |  | −0.110 | 0.1343 |
| Our DFT code | r2scan | 500 | Ba4Ge32Ti16O1H2 | 31.662 | 10 | −202241.62366 |  | −0.127 | 0.1377 |
| Our DFT code | r2scan | 500 | Ba4Ge32Ti16O1H2 | 31.662 | 10 | −202241.69712 |  | −0.143 | 0.1570 |
| Our DFT code | r2scan | 500 | Ba4Ge32Ti16O1H2 | 31.662 | 10 | −202241.79281 |  | −0.163 | 0.1836 |
| Our DFT code | r2scan | 500 | Ba4Ge32Ti16O1H2 | 31.662 | 10 | −202241.90204 |  | −0.170 | 0.1758 |
| Our DFT code | r2scan | 500 | Ba4Ge32Ti16O1H2 | 31.662 | 10 | −202241.98659 |  | −0.134 | 0.1429 |
| Our DFT code | r2scan | 500 | Ba4Ge32Ti16O1H2 | 31.662 | 10 | −202242.00495 |  | −0.061 | 0.1609 |
| Our DFT code | r2scan | 500 | Ba4Ge32Ti16O1H2 | 31.662 | 10 | −202242.01383 |  | −0.044 | 0.1872 |
| Our DFT code | r2scan | 500 | Ba4Ge32Ti16O1H2 | 31.662 | 10 | −202242.03419 |  | −0.032 | 0.2118 |
| Our DFT code | r2scan | 500 | Ba4Ge32Ti16O1H2 | 31.662 | 10 | −202242.07032 |  | −0.029 | 0.2055 |
| Our DFT code | r2scan | 500 | Ba4Ge32Ti16O1H2 | 31.662 | 10 | −202242.11721 |  | −0.018 | 0.1945 |
| Our DFT code | r2scan | 500 | Ba4Ge32Ti16O1H2 | 31.662 | 10 | −202242.16685 |  | −0.030 | 0.2221 |
| Our DFT code | r2scan | 500 | Ba4Ge32Ti16O1H2 | 31.662 | 10 | −202242.19654 |  | −0.015 | 0.3374 |
| Our DFT code | r2scan | 500 | Ba4Ge32Ti16O1H2 | 31.662 | 7 | −202242.19661 |  | −0.014 | 0.3292 |
| Our DFT code | r2scan | 500 | Ba4Ge32Ti16O1H2 | 31.662 | 10 | −202242.19189 |  | −0.055 | 0.2109 |
| Our DFT code | r2scan | 500 | Ba4Ge32Ti16O1H2 | 31.662 | 7 | −202242.21083 |  | −0.026 | 0.1101 |
| Our DFT code | r2scan | 500 | Ba4Ge32Ti16O1H2 | 31.662 | 10 | −202242.20298 |  | −0.041 | 0.1101 |
| Our DFT code | r2scan | 500 | Ba4Ge32Ti16O1H2 | 31.662 | 7 | −202242.65211 |  | −0.075 | 0.2938 |
| Our DFT code | r2scan | 500 | Ba4Ge32Ti16O1H2 | 31.662 | 20 | −202241.91465 |  | −0.007 | 0.1260 |
| Our DFT code | r2scan | 500 | Ba4Ge32Ti16 | 33.489 | 13 | −201641.10579 |  | −0.038 | 0.0938 |
| Our DFT code | r2scan | 500 | Ba4Ge32Ti16O1H2 | 31.662 | 13 | −202242.21752 |  | −0.028 | 0.0942 |
| Our DFT code | r2scan | 500 | Ba4Ge32Ti16O1H2 | 31.662 | 13 | −202242.64832 |  | −0.074 | 0.2826 |
